# Inelastic neutron scattering: CeV3SbF20, polymorph S8

The nominal charges in CeV3SbF20 are Ce +3, V +4, Sb +5 and F -1.

Inelastic neutron scattering of polymorph S8: peaks of a powder's coherent one-phonon spectrum at 20 K, from the learned potential's phonons, averaged over Q from 2 to 10 1/Å
A peak is a bin, 1.32 meV wide, that stands over three combined standard errors above the dip between it and any higher one. The search starts after the first bin that lies wholly above 0.1 THz, and at most the ten highest are listed.
| Energy (meV) | THz | S (fm² per meV and atom) | Standard error of S over ten batches of directions |
| --- | --- | --- | --- |
| 5.9 | 1.44 | 0.1781 | ±0.0022 |
| 25.7 | 6.22 | 0.0710 | ±0.0009 |
| 33.7 | 8.14 | 0.0553 | ±0.0004 |
| 36.3 | 8.78 | 0.0543 | ±0.0004 |
| 41.6 | 10.05 | 0.0321 | ±0.0004 |
| 44.2 | 10.69 | 0.0356 | ±0.0004 |
| 48.2 | 11.65 | 0.0184 | ±0.0004 |
| 62.7 | 15.16 | 0.0238 | ±0.0003 |
| 65.3 | 15.80 | 0.0165 | ±0.0002 |
| 87.8 | 21.22 | 0.0197 | ±0.0002 |

Limits and warnings
The bars cover the sampling alone. Incoherent scattering, absorption, scattering by several phonons and the modes' widths are left out, as is which Q and E an instrument can reach.
In S8 47% of the rms force at 600 K isn't harmonic, so its values at that temperature and above are rough.
No separate long-range electric term is added to the phonons, so the splitting of longitudinal from transverse optical modes is missing at Γ and rough near it.
The potential has no spins, and magnetic scattering is left out.

Wall time and hardware
The phonons, the pair distributions and the neutron spectra together, in the learned potential, for S8 (50 atoms in the cell): 99 s on one H100 and 20 CPU cores, both shared with up to five other calculations.


Relaxed in the learned potential, S8 has the same structure as S11, with no atom over 0.01 Å from its counterpart. So these values
  are that one structure's, and can't tell those polymorphs apart.